# A pull to the peak of the stress for S4: Yb2Os3S8O24

Its self-consistent runs, the preliminary ones and those for corrections included. Energies and band edges depend on the program, functional, cutoff and k-points. A gap that is reported also takes in k-points off these meshes. This build of our DFT code has its own zero of energy, so its totals and levels can't be compared with an earlier build's, and its gaps can differ too
| Program | Functional | Cutoff (eV) | Cell | Å³/atom | k-points | Energy (eV) | Band edges on its mesh (eV) | Pressure (GPa) | Largest force (eV/Å) |
| --- | --- | --- | --- | --- | --- | --- | --- | --- | --- |
| Our DFT code | r2scan+rvv10 (spin) | 500 | Yb2Os3S8O24 | 13.864 | 14 | −246.28946 | −5.9329 −5.9230 | 0.167 | 0.5103 |
| Our DFT code | r2scan+rvv10 (spin) | 500 | Yb2Os3S8O24 | 13.815 | 50 | −246.31508 | −5.9370 −5.9319 | −0.004 | 0.0105 |
| Our DFT code | r2scan+rvv10 (spin) | 500 | Yb2Os3S8O24 | 13.815 | 91 | −246.31472 | −5.9297 −5.9269 | −0.003 | 0.0112 |
| Our DFT code | r2scan+rvv10 (spin) | 500 | Yb2Os3S8O24 | 13.875 | 76 | −246.30839 | −5.9412 −5.9361 | 0.016 | 0.0014 |
| Our DFT code | r2scan+rvv10 (spin) | 500 | Yb2Os3S8O24 | 14.014 | 76 | −246.29627 | −5.9529 −5.9483 | −0.508 | 0.0018 |
| Our DFT code | r2scan+rvv10 (spin) | 500 | Yb2Os3S8O24 | 14.014 | 76 | −246.29691 | −5.9599 −5.9549 | −0.468 | 0.0008 |
| Our DFT code | r2scan+rvv10 (spin) | 500 | Yb2Os3S8O24 | 13.874 | 76 | −246.29442 | −5.9396 −5.9342 | 0.139 | 0.0015 |
| Our DFT code | r2scan+rvv10 (spin) | 500 | Yb2Os3S8O24 | 13.874 | 76 | −246.29960 | −5.9237 −5.9182 | 0.089 | 0.0019 |
| Our DFT code | r2scan+rvv10 (spin) | 500 | Yb2Os3S8O24 | 13.874 | 76 | −246.29883 | −5.9581 −5.9524 | −0.066 | 0.0014 |
| Our DFT code | r2scan+rvv10 (spin) | 500 | Yb2Os3S8O24 | 13.912 | 76 | −246.30951 | −5.9434 −5.9386 | −0.127 | 0.0015 |
| Our DFT code | r2scan+rvv10 (spin) | 500 | Yb2Os3S8O24 | 14.200 | 76 | −246.22671 | −5.9594 −5.9552 | −0.404 | 0.0012 |
| Our DFT code | r2scan+rvv10 (spin) | 500 | Yb2Os3S8O24 | 14.219 | 76 | −246.22720 | −5.9561 −5.9517 | −0.436 | 0.0018 |
| Our DFT code | r2scan+rvv10 (spin) | 500 | Yb2Os3S8O24 | 14.618 | 76 | −245.99900 | −5.9477 −5.9450 | −0.691 | 0.0024 |
| Our DFT code | r2scan+rvv10 (spin) | 500 | Yb2Os3S8O24 | 14.655 | 76 | −246.00157 | −5.9393 −5.9359 | −0.723 | 0.0020 |
| Our DFT code | r2scan+rvv10 (spin) | 500 | Yb2Os3S8O24 | 14.662 | 76 | −246.00179 | −5.9365 −5.9329 | −0.727 | 0.0011 |
| Our DFT code | r2scan+rvv10 (spin) | 500 | Yb2Os3S8O24 | 15.096 | 76 | −245.71538 |  | −0.655 | 0.0012 |
| Our DFT code | r2scan+rvv10 (spin) | 500 | Yb2Os3S8O24 | 15.191 | 76 | −245.72605 |  | −0.758 | 0.0012 |
| Our DFT code | r2scan+rvv10 (spin) | 500 | Yb2Os3S8O24 | 15.253 | 76 | −245.72855 |  | −0.825 | 0.0021 |
| Our DFT code | r2scan+rvv10 (spin) | 500 | Yb2Os3S8O24 | 15.246 | 76 | −245.72864 |  | −0.820 | 0.0025 |
| Our DFT code | r2scan+rvv10 (spin) | 500 | Yb2Os3S8O24 | 15.828 | 76 | −245.34247 |  | −1.636 | 0.0011 |
| Our DFT code | r2scan+rvv10 (spin) | 500 | Yb2Os3S8O24 | 15.555 | 76 | −245.36740 |  | −1.031 | 0.0012 |
| Our DFT code | r2scan+rvv10 (spin) | 500 | Yb2Os3S8O24 | 15.603 | 76 | −245.37086 |  | −1.130 | 0.0019 |
| Our DFT code | r2scan+rvv10 (spin) | 500 | Yb2Os3S8O24 | 15.947 | 76 | −244.88677 |  | −1.622 | 0.0057 |
| Our DFT code | r2scan+rvv10 (spin) | 500 | Yb2Os3S8O24 | 15.896 | 76 | −244.89195 |  | −1.501 | 0.0060 |
| Our DFT code | r2scan+rvv10 (spin) | 500 | Yb2Os3S8O24 | 15.885 | 76 | −244.89229 |  | −1.456 | 0.0072 |
| Our DFT code | r2scan+rvv10 (spin) | 500 | Yb2Os3S8O24 | 16.151 | 76 | −244.31034 |  | −1.875 | 0.0101 |
| Our DFT code | r2scan+rvv10 (spin) | 500 | Yb2Os3S8O24 | 16.100 | 76 | −244.31369 |  | −1.737 | 0.0117 |
| Our DFT code | r2scan+rvv10 (spin) | 500 | Yb2Os3S8O24 | 16.297 | 76 | −243.70791 | −5.6912 −5.6879 | −1.810 | 0.0089 |
| Our DFT code | r2scan+rvv10 (spin) | 500 | Yb2Os3S8O24 | 16.294 | 76 | −244.01618 |  | −2.269 | 0.0068 |
| Our DFT code | r2scan+rvv10 (spin) | 500 | Yb2Os3S8O24 | 16.214 | 76 | −244.04001 |  | −2.025 | 0.0038 |
| Our DFT code | r2scan+rvv10 (spin) | 500 | Yb2Os3S8O24 | 16.198 | 76 | −244.07274 |  | −2.079 | 0.0084 |
| Our DFT code | r2scan+rvv10 (spin) | 500 | Yb2Os3S8O24 | 16.149 | 76 | −244.10633 |  | −2.115 | 0.0069 |
| Our DFT code | r2scan+rvv10 (spin) | 500 | Yb2Os3S8O24 | 15.969 | 76 | −244.17435 |  | −1.978 | 0.0061 |
| Our DFT code | r2scan+rvv10 (spin) | 500 | Yb2Os3S8O24 | 15.614 | 76 | −244.28045 |  | −1.611 | 0.0046 |
| Our DFT code | r2scan+rvv10 (spin) | 500 | Yb2Os3S8O24 | 15.389 | 76 | −244.34013 |  | −1.310 | 0.0101 |
| Our DFT code | r2scan+rvv10 (spin) | 500 | Yb2Os3S8O24 | 15.415 | 76 | −244.35157 |  | −1.362 | 0.0049 |
| Our DFT code | r2scan+rvv10 (spin) | 500 | Yb2Os3S8O24 | 15.436 | 76 | −244.35318 |  | −1.401 | 0.0065 |
| Our DFT code | r2scan+rvv10 (spin) | 500 | Yb2Os3S8O24 | 15.995 | 76 | −244.61286 |  | −1.598 | 0.0042 |
| Our DFT code | r2scan+rvv10 (spin) | 500 | Yb2Os3S8O24 | 15.784 | 76 | −244.00680 |  | −0.660 | 0.0065 |
| Our DFT code | r2scan+rvv10 (spin) | 500 | Yb2Os3S8O24 | 16.093 | 76 | −244.25330 |  | −1.992 | 0.0041 |
| Our DFT code | r2scan+rvv10 (spin) | 500 | Yb2Os3S8O24 | 15.915 | 76 | −244.37780 |  | −1.791 | 0.0059 |
| Our DFT code | r2scan+rvv10 (spin) | 500 | Yb2Os3S8O24 | 15.586 | 76 | −244.52328 |  | −1.513 | 0.0052 |
| Our DFT code | r2scan+rvv10 (spin) | 500 | Yb2Os3S8O24 | 15.354 | 76 | −244.56753 |  | −1.227 | 0.0067 |
| Our DFT code | r2scan+rvv10 (spin) | 500 | Yb2Os3S8O24 | 15.302 | 76 | −244.57256 |  | −1.164 | 0.0079 |
| Our DFT code | r2scan+rvv10 (spin) | 500 | Yb2Os3S8O24 | 15.307 | 76 | −244.57206 |  | −1.168 | 0.0044 |
| Our DFT code | r2scan+rvv10 (spin) | 500 | Yb2Os3S8O24 | 16.048 | 76 | −244.46523 |  | −1.675 | 0.0055 |
| Our DFT code | r2scan+rvv10 (spin) | 500 | Yb2Os3S8O24 | 16.151 | 76 | −244.16119 |  | −1.726 | 0.0079 |
| Our DFT code | r2scan+rvv10 (spin) | 500 | Yb2Os3S8O24 | 16.147 | 76 | −244.16672 |  | −1.594 | 0.0086 |
| Our DFT code | r2scan+rvv10 (spin) | 500 | Yb2Os3S8O24 | 16.141 | 76 | −244.17148 | −5.6998 −5.6994 | −1.505 | 0.0058 |
| Our DFT code | r2scan+rvv10 (spin) | 500 | Yb2Os3S8O24 | 16.139 | 76 | −244.17156 | −5.6975 −5.6972 | −1.521 | 0.0053 |
